# Thermodynamic integration for S1: Dy3Au4F13

Its self-consistent runs, the preliminary ones and those for corrections included. Energies and band edges depend on the cutoff and k-points, and different programs and functionals share no zero
| Program | Functional | Cutoff (eV) | Cell | Å³/atom | k-points | Energy (eV) | Pressure (GPa) | Largest force (eV/Å) |
| --- | --- | --- | --- | --- | --- | --- | --- | --- |
| VASP | r2scan+rvv10 (4f in the core) | 600 | Dy6Au8F26 | 13.395 | 24 | −779.04589 | −0.093 | 0.0763 |
| VASP | r2scan+rvv10 (4f in the core) | 600 | Dy12Au16F52 | 14.717 | 5 | −1525.15557 | −0.118 | 5.2966 |
| VASP | r2scan+rvv10 (4f in the core) | 600 | Dy12Au16F52 | 15.333 | 5 | −1521.12345 | −1.438 | 5.2784 |
| VASP | r2scan+rvv10 (4f in the core) | 600 | Dy12Au16F52 | 16.327 | 5 | −1512.20856 | −0.976 | 6.9935 |
| VASP | r2scan+rvv10 (4f in the core) | 600 | Dy12Au16F52 | 13.456 | 5 | −1553.12114 | −0.216 | 3.0062 |
| VASP | r2scan+rvv10 (4f in the core) | 600 | Dy12Au16F52 | 17.256 | 5 | −1507.10983 | −2.198 | 7.1350 |
| VASP | r2scan+rvv10 (4f in the core) | 600 | Dy12Au16F52 | 16.129 | 5 | −1513.02064 | −0.998 | 5.1696 |
| VASP | r2scan+rvv10 (4f in the core) | 600 | Dy12Au16F52 | 14.862 | 5 | −1529.90947 | 0.108 | 3.8643 |
| VASP | r2scan+rvv10 (4f in the core) | 600 | Dy12Au16F52 | 14.110 | 5 | −1540.24254 | −2.143 | 5.1010 |
| VASP | r2scan+rvv10 (4f in the core) | 600 | Dy12Au16F52 | 16.185 | 5 | −1512.17564 | −2.875 | 5.2429 |
| VASP | r2scan+rvv10 (4f in the core) | 600 | Dy12Au16F52 | 14.258 | 5 | −1544.51809 | −2.958 | 4.8986 |
| VASP | r2scan+rvv10 (4f in the core) | 600 | Dy12Au16F52 | 13.816 | 5 | −1552.36654 | −1.764 | 3.0318 |
| VASP | r2scan+rvv10 (4f in the core) | 600 | Dy12Au16F52 | 13.546 | 5 | −1547.87115 | 1.450 | 5.5488 |
| VASP | r2scan+rvv10 (4f in the core) | 600 | Dy12Au16F52 | 16.751 | 5 | −1504.39221 | −1.879 | 6.1645 |
